# Thermal expansion and heat capacity: K2Rb2AgHgAs6S18, polymorph S37

The nominal charges in K2Rb2AgHgAs6S18 are K +1, Rb +1, Ag +1, Hg +1, As +5 and S -2.

Thermal expansion and heat capacity of polymorph S37, from harmonic phonons in the learned potential
| At 300 K | Value | Error bar | The bar covers |
| --- | --- | --- | --- |
| Volume expansion, first order (10⁻⁶/K) | 98.7 | ±13.4 | the two theories |
| Volume expansion, quasi-harmonic over volume (10⁻⁶/K) | 85.3 | ±13.4 | the two theories |
| Grüneisen parameter, αBV/Cv | 1.07 | ±0.14 | the two theories |
| Cp (J/(K mol of atoms)) | 23.85 | ±0.26 | the expansion's bar |
| Vibrational entropy (J/(K mol of atoms)) | 36.82 | not calculated | nothing |
| Static bulk modulus (GPa) | 15.5 | not calculated | nothing |
| Bulk modulus, quasi-harmonic over volume (GPa) | 14.8 | not calculated | nothing |
| Cp (J/(g K)) | 0.452 | ±0.005 | the expansion's bar |
| Debye temperature of the hot limit, from the mean square frequency (K) | 442 | not calculated | nothing |

Linear expansion of S37 at 300 K, to first order (10⁻⁶/K)
| Run | Along a | Along b | Along c | Least principal value | Middle | Greatest |
| --- | --- | --- | --- | --- | --- | --- |
| Main | 55.2 | 48.2 | 8.6 | −14.3 | 13.4 | 99.6 |

Against temperature
| T (K) | Volume expansion, first order (10⁻⁶/K) | Volume expansion, quasi-harmonic over volume (10⁻⁶/K) | Cp, first order (J/(g K)) | Bulk modulus, quasi-harmonic over volume (GPa) |
| --- | --- | --- | --- | --- |
| 100 | 85.7 | 77.5 | 0.292 | 15.1 |
| 200 | 95.9 | 85.2 | 0.404 | 14.9 |
| 300 | 98.7 | 85.3 | 0.452 | 14.8 |

Sources of the error bar on the first-order volume expansion of S37, added in quadrature
| Source | Arithmetic | Change (10⁻⁶/K) |
| --- | --- | --- |
| the two theories | 85.27 − 98.65 | −13.38 |

Limits and warnings
No bar covers anharmonicity beyond the quasi-harmonic level or the functional's error.
A repeat of S37 in a supercell of 720 atoms had atoms that moved by 0.85 Å under one sign of the yy strain and 0.07 Å under the other, and so fell into another minimum, so it gives no value, and the results are sensitive to those settings.
In S37 41% of the rms force at 300 K isn't harmonic, so its values at that temperature and above are rough.
For Ag in S37 44% of the rms force isn't harmonic at 100 K, so that element's motion is rough from there.
No separate long-range electric term is added to the phonons, so the splitting of longitudinal from transverse optical modes is missing at Γ and rough near it.
Values above room temperature assume that the phase survives.

Wall time and hardware
The relaxation and the phonons at rest, under strain and at each volume, with their tests, in the learned potential, for S37 (60 atoms in the cell): 92 s on one H100 and 20 CPU cores, both shared with up to five other calculations.
